# A shear to the peak of the stress for F3-1: Th4Sc2Pd2O13

Its self-consistent runs, the preliminary ones and those for corrections included. Energies and band edges depend on the cutoff and k-points, and different programs and functionals share no zero. A gap that is reported also takes in k-points off these meshes
| Program | Functional | Cutoff (eV) | Cell | Å³/atom | k-points | Energy (eV) | Band edges on its mesh (eV) | Pressure (GPa) | Largest force (eV/Å) |
| --- | --- | --- | --- | --- | --- | --- | --- | --- | --- |
| Our DFT code | r2scan+rvv10 | 500 | Pd2Sc2Th4O13 | 13.300 | 13 | −78636.53035 | 11.8496 14.1938 | 0.004 | 0.0067 |
| Our DFT code | r2scan+rvv10 | 500 | Pd2Sc2Th4O13 | 13.300 | 48 | −78636.53029 | 11.8522 14.2078 | 0.005 | 0.0067 |
| Our DFT code | r2scan+rvv10 | 500 | Pd2Sc2Th4O13 | 13.300 | 31 | −78636.52107 | 11.8439 14.2439 | 0.007 | 0.0013 |
| Our DFT code | r2scan+rvv10 | 500 | Pd2Sc2Th4O13 | 13.433 | 31 | −78636.49968 | 11.6738 14.0736 | −1.564 | 0.0006 |
| Our DFT code | r2scan+rvv10 | 500 | Pd2Sc2Th4O13 | 13.433 | 31 | −78636.50128 | 11.7073 14.0890 | −1.529 | 0.0012 |
| Our DFT code | r2scan+rvv10 | 500 | Pd2Sc2Th4O13 | 13.433 | 31 | −78636.49189 | 11.6639 14.0226 | −1.902 | 0.0009 |
| Our DFT code | r2scan+rvv10 | 500 | Pd2Sc2Th4O13 | 13.300 | 31 | −78636.50901 | 11.8472 14.2446 | 0.017 | 0.0006 |
| Our DFT code | r2scan+rvv10 | 500 | Pd2Sc2Th4O13 | 13.300 | 31 | −78636.51466 | 11.8469 14.2462 | 0.060 | 0.0006 |
| Our DFT code | r2scan+rvv10 | 500 | Pd2Sc2Th4O13 | 13.300 | 31 | −78636.52175 | 11.8447 14.2430 | 0.002 | 0.0013 |
| Our DFT code | r2scan+rvv10 | 500 | Pd2Sc2Th4O13 | 13.300 | 31 | −78636.39485 | 11.8623 14.2314 | 0.004 | 0.0019 |
| Our DFT code | r2scan+rvv10 | 500 | Pd2Sc2Th4O13 | 13.298 | 31 | −78636.39490 | 11.8641 14.2289 | 0.000 | 0.0011 |
| Our DFT code | r2scan+rvv10 | 500 | Pd2Sc2Th4O13 | 13.296 | 31 | −78636.02812 | 11.9179 14.1780 | 0.254 | 0.0059 |
| Our DFT code | r2scan+rvv10 | 500 | Pd2Sc2Th4O13 | 13.315 | 31 | −78636.03296 | 11.8928 14.1442 | 0.081 | 0.0026 |
| Our DFT code | r2scan+rvv10 | 500 | Pd2Sc2Th4O13 | 13.325 | 31 | −78636.03374 | 11.8809 14.1335 | −0.011 | 0.0105 |
| Our DFT code | r2scan+rvv10 | 500 | Pd2Sc2Th4O13 | 13.351 | 31 | −78635.46000 | 11.8314 14.0810 | 0.673 | 0.0020 |
| Our DFT code | r2scan+rvv10 | 500 | Pd2Sc2Th4O13 | 13.393 | 31 | −78635.47309 | 11.7907 14.0262 | −0.079 | 0.0023 |
| Our DFT code | r2scan+rvv10 | 500 | Pd2Sc2Th4O13 | 13.388 | 31 | −78635.47392 | 11.7947 14.0313 | −0.008 | 0.0058 |
| Our DFT code | r2scan+rvv10 | 500 | Pd2Sc2Th4O13 | 13.452 | 31 | −78634.69309 | 11.6936 13.9350 | 0.313 | 0.0027 |
| Our DFT code | r2scan+rvv10 | 500 | Pd2Sc2Th4O13 | 13.473 | 31 | −78634.69244 | 11.6713 13.9080 | −0.012 | 0.0028 |
| Our DFT code | r2scan+rvv10 | 500 | Pd2Sc2Th4O13 | 13.558 | 31 | −78633.75083 | 11.5501 13.7754 | 0.395 | 0.0042 |
| Our DFT code | r2scan+rvv10 | 500 | Pd2Sc2Th4O13 | 13.591 | 31 | −78633.77315 | 11.4992 13.7233 | 0.180 | 0.0058 |
| Our DFT code | r2scan+rvv10 | 500 | Pd2Sc2Th4O13 | 13.624 | 31 | −78633.79561 | 11.4479 13.6589 | 0.000 | 0.0067 |
| Our DFT code | r2scan+rvv10 | 500 | Pd2Sc2Th4O13 | 13.775 | 31 | −78633.06092 | 11.4274 13.3343 | −1.022 | 0.0047 |
| Our DFT code | r2scan+rvv10 | 500 | Pd2Sc2Th4O13 | 13.770 | 31 | −78633.17172 | 11.3705 13.3032 | −0.793 | 0.0034 |
| Our DFT code | r2scan+rvv10 | 500 | Pd2Sc2Th4O13 | 13.692 | 31 | −78633.16183 | 11.4827 13.4066 | −0.143 | 0.0117 |
| Our DFT code | r2scan+rvv10 | 500 | Pd2Sc2Th4O13 | 13.676 | 31 | −78633.16057 | 11.5040 13.4243 | −0.024 | 0.0074 |
| Our DFT code | r2scan+rvv10 | 500 | Pd2Sc2Th4O13 | 13.548 | 31 | −78634.24828 | 11.5569 13.7880 | −0.139 | 0.0104 |
| Our DFT code | r2scan+rvv10 | 500 | Pd2Sc2Th4O13 | 13.535 | 31 | −78634.24312 | 11.5774 13.8076 | −0.068 | 0.0035 |
| Our DFT code | r2scan+rvv10 | 500 | Pd2Sc2Th4O13 | 13.527 | 31 | −78634.23931 | 11.5907 13.8239 | 0.000 | 0.0102 |
| Our DFT code | r2scan+rvv10 | 500 | Pd2Sc2Th4O13 | 13.699 | 31 | −78633.37609 | 11.3747 13.5226 | −0.098 | 0.0069 |
| Our DFT code | r2scan+rvv10 | 500 | Pd2Sc2Th4O13 | 13.723 | 31 | −78633.41572 | 11.3482 13.4647 | −0.222 | 0.0082 |
| Our DFT code | r2scan+rvv10 | 500 | Pd2Sc2Th4O13 | 13.704 | 31 | −78633.41483 | 11.3796 13.4856 | −0.060 | 0.0054 |
| Our DFT code | r2scan+rvv10 | 500 | Pd2Sc2Th4O13 | 13.685 | 31 | −78633.41799 | 11.4117 13.4977 | 0.106 | 0.0067 |
| Our DFT code | r2scan+rvv10 | 500 | Pd2Sc2Th4O13 | 13.690 | 31 | −78633.42056 | 11.4059 13.4906 | 0.068 | 0.0036 |
| Our DFT code | r2scan+rvv10 | 500 | Pd2Sc2Th4O13 | 13.704 | 31 | −78633.42205 | 11.3901 13.4740 | −0.113 | 0.0113 |
| Our DFT code | r2scan+rvv10 | 500 | Pd2Sc2Th4O13 | 13.695 | 31 | −78633.42192 | 11.3992 13.4838 | −0.004 | 0.0062 |
| Our DFT code | r2scan+rvv10 | 500 | Pd2Sc2Th4O13 | 13.500 | 31 | −78634.46997 | 11.6315 13.8664 | −0.024 | 0.0064 |
| Our DFT code | r2scan+rvv10 | 500 | Pd2Sc2Th4O13 | 13.575 | 31 | −78634.01521 | 11.5177 13.7432 | −0.032 | 0.0041 |
